# Searches of neighbouring compositions: Bi3SbW3I32

DFT here is VASP in r²SCAN+rVV10. “The potential” is a learned interatomic potential.

BiSbWI12, as DFT relaxed it:
P2/c; a 13.125, b 12.761, c 7.311, α 90.0, β 90.1, γ 90.0
Bi 2e 0.000 0.914 0.750
Sb 2e 0.000 0.418 0.250
W 2f 0.500 0.253 0.750
I 4g 0.861 0.255 0.417
I 4g 0.863 0.418 0.918
I 4g 0.859 0.083 0.913
I 4g 0.383 0.405 0.902
I 4g 0.384 0.102 0.906
I 4g 0.380 0.254 0.451
Bi has 6 I at 3.08–3.09 Å; Sb has 6 I at 3.02–3.03 Å; W has 6 I at 2.69–2.71 Å.

The relaxation of BiSbWI12 on the coarser k-mesh, printed by the script:
step   energy/eV  volume/Å³  force/(eV/Å)  pressure/GPa  cycles
   1  -864.34484    1153.88        0.1016         1.023      23
   2  -864.45791    1177.11        0.1161         0.726      13
   3  -864.55173   1205.816         0.031         0.262      16
   4    -864.569   1224.452        0.0125         0.016      17

VASP's OSZICAR for BiSbWI12, on the final 3×2×2 k-mesh:
       N       E                     dE             d eps       ncg     rms          rms(c)
DAV:   1    -0.864678456787E+03   -0.86468E+03   -0.69864E+00  3936   0.114E+01    0.532E+01
DAV:   2    -0.864699403105E+03   -0.20946E-01   -0.44315E-01  5184   0.454E+00    0.338E+01
DAV:   3    -0.864724342860E+03   -0.24940E-01   -0.93050E-02  5040   0.168E+00    0.120E+00
DAV:   4    -0.864717863930E+03    0.64789E-02   -0.57234E-02  4296   0.928E-01    0.139E+00
DAV:   5    -0.864700538577E+03    0.17325E-01   -0.14460E-02  4432   0.504E-01    0.393E-01
DAV:   6    -0.864701943497E+03   -0.14049E-02   -0.40348E-03  4240   0.213E-01    0.249E-01
DAV:   7    -0.864702198158E+03   -0.25466E-03   -0.11024E-03  4296   0.124E-01    0.116E-01
DAV:   8    -0.864701954527E+03    0.24363E-03   -0.19846E-04  4072   0.599E-02    0.241E-02
DAV:   9    -0.864701991607E+03   -0.37080E-04   -0.88971E-05  3368   0.281E-02    0.342E-02
DAV:  10    -0.864701991821E+03   -0.21402E-06   -0.42121E-06  1976   0.259E-02
   1 F= -.86470199E+03 E0= -.86470199E+03  d E =-.931873E-12

SbWI9, as DFT relaxed it:
P21/m; a 7.108, b 12.198, c 10.323, α 90.0, β 102.9, γ 90.0
Sb 2e 0.626 0.250 0.108
W 2e 0.768 0.250 0.527
I 4f 0.442 0.594 0.646
I 2e 0.764 0.750 0.020
I 2e 0.501 0.750 0.338
I 2e 0.980 0.750 0.648
I 4f 0.253 0.924 0.032
I 4f 0.031 0.907 0.336
Sb has 6 I at 2.79–3.32 Å; W has 6 I at 2.61–2.81 Å.

The relaxation of SbWI9 on the coarser k-mesh, printed by the script:
step   energy/eV  volume/Å³  force/(eV/Å)  pressure/GPa  cycles
   1  -598.36141    828.731        0.1644         1.149      22
   2  -598.45326    845.413         0.177         0.832      15
   3   -598.5608    865.952        0.0556         0.358      15
   4  -598.58681    884.852        0.0146             0      15
   5   -598.8635    884.852        0.1285         -0.15      24
   6  -598.86929    867.272        0.1415         0.076      11
   7  -598.88343    868.188        0.0747         0.041      13
   8   -598.8926    872.408         0.014        -0.025      13

VASP's OSZICAR for SbWI9, on the final 4×3×2 k-mesh:
       N       E                     dE             d eps       ncg     rms          rms(c)
DAV:   1    -0.598911411396E+03   -0.59891E+03   -0.55347E+00  4880   0.111E+01    0.533E+01
DAV:   2    -0.598947086851E+03   -0.35675E-01   -0.44898E-01  5888   0.344E+00    0.318E+01
DAV:   3    -0.600745538427E+03   -0.17985E+01   -0.30807E+00  5832   0.613E+00    0.111E+01
DAV:   4    -0.598707143552E+03    0.20384E+01   -0.11127E+00  5264   0.392E+00    0.123E+00
DAV:   5    -0.598897287586E+03   -0.19014E+00   -0.23626E-01  5600   0.158E+00    0.878E-01
DAV:   6    -0.598894918292E+03    0.23693E-02   -0.21743E-02  5936   0.652E-01    0.702E-01
DAV:   7    -0.598893177273E+03    0.17410E-02   -0.30736E-03  6448   0.295E-01    0.500E-01
DAV:   8    -0.598892514988E+03    0.66229E-03   -0.21641E-03  6112   0.212E-01    0.520E-01
DAV:   9    -0.598892629776E+03   -0.11479E-03   -0.10610E-03  4896   0.850E-02    0.120E-01
DAV:  10    -0.598892618647E+03    0.11128E-04   -0.70550E-05  4464   0.429E-02    0.559E-02
DAV:  11    -0.598892623198E+03   -0.45513E-05   -0.13315E-05  2576   0.462E-02
   1 F= -.59889262E+03 E0= -.59889260E+03  d E =-.483984E-04

BiWI8, as DFT relaxed it:
P-1; a 7.209, b 9.797, c 12.845, α 94.1, β 105.7, γ 110.5
Bi 2i 0.249 0.069 0.429
W 2i 0.755 0.674 0.835
I 2i 0.037 0.955 0.801
I 2i 0.566 0.834 0.905
I 2i 0.489 0.421 0.856
I 2i 0.544 0.112 0.667
I 2i 0.533 0.356 0.383
I 2i 0.057 0.450 0.272
I 2i 0.961 0.765 0.459
I 2i 0.028 0.713 0.028
Bi has 6 I at 3.05–3.11 Å; W has 6 I at 2.63–2.93 Å.

The relaxation of BiWI8 on the coarser k-mesh, printed by the script:
step   energy/eV  volume/Å³  force/(eV/Å)  pressure/GPa  cycles
   1  -616.49151    769.752        0.1596          0.82      21
   2  -616.53394    785.246        0.1641         0.529      16
   3  -616.56419    800.892        0.0203         0.016      14
   4  -616.56513    803.882        0.0061        -0.022      14

VASP's OSZICAR for BiWI8, on the final 4×3×2 k-mesh:
       N       E                     dE             d eps       ncg     rms          rms(c)
DAV:   1     0.149675299914E+04    0.14968E+04   -0.81090E+04  6888   0.165E+03
DAV:   2    -0.210244381070E+03   -0.17070E+04   -0.15884E+04  6864   0.390E+02
DAV:   3    -0.634051330721E+03   -0.42381E+03   -0.41093E+03 10288   0.246E+02
DAV:   4    -0.661390228551E+03   -0.27339E+02   -0.26763E+02 10064   0.674E+01
DAV:   5    -0.662058845621E+03   -0.66862E+00   -0.65514E+00  9032   0.886E+00
DAV:   6    -0.662109348091E+03   -0.50502E-01   -0.50432E-01 10976   0.351E+00    0.499E+01
DAV:   7    -0.616408947078E+03    0.45700E+02   -0.11102E+01  8048   0.185E+01    0.488E+01
DAV:   8    -0.616284139614E+03    0.12481E+00   -0.50565E+00  9728   0.612E+00    0.352E+01
DAV:   9    -0.616954086807E+03   -0.66995E+00   -0.10612E+00  7728   0.418E+00    0.167E+01
DAV:  10    -0.616500891056E+03    0.45320E+00   -0.52726E-01  8328   0.277E+00    0.948E+00
DAV:  11    -0.616576909948E+03   -0.76019E-01   -0.24779E-01  8432   0.158E+00    0.429E+00
DAV:  12    -0.616555730038E+03    0.21180E-01   -0.89042E-02  8848   0.117E+00    0.909E-01
DAV:  13    -0.616567985252E+03   -0.12255E-01   -0.27247E-02  7848   0.496E-01    0.145E+00
DAV:  14    -0.616567601384E+03    0.38387E-03   -0.23742E-03  9496   0.197E-01    0.123E+00
DAV:  15    -0.616568612465E+03   -0.10111E-02   -0.26829E-03  7128   0.163E-01    0.508E-01
DAV:  16    -0.616569332217E+03   -0.71975E-03   -0.28147E-03  7784   0.213E-01    0.208E-01
DAV:  17    -0.616569405627E+03   -0.73409E-04   -0.92039E-04  7832   0.967E-02    0.264E-01
DAV:  18    -0.616569447415E+03   -0.41788E-04   -0.13097E-04  9328   0.419E-02    0.170E-01
DAV:  19    -0.616569436828E+03    0.10587E-04   -0.37343E-05  7000   0.223E-02    0.468E-02
DAV:  20    -0.616569446949E+03   -0.10121E-04   -0.14090E-05  5576   0.159E-02    0.209E-02
DAV:  21    -0.616569445810E+03    0.11388E-05   -0.24263E-06  3784   0.129E-02
   1 F= -.61656945E+03 E0= -.61656945E+03  d E =-.408450E-08  mag=     2.0000

Bi2WI12, as DFT relaxed it:
P-31m; a 7.341, b 7.341, c 13.247, α 90.0, β 90.0, γ 120.0
Bi 2c 0.333 0.667 0.000
W 1b 0.000 0.000 0.500
I 6k 0.670 0.670 0.140
I 6k 0.000 0.303 0.616
Bi has 6 I at 3.08 Å; W has 6 I at 2.70 Å.

The relaxation of Bi2WI12 on the coarser k-mesh, printed by the script:
step   energy/eV  volume/Å³  force/(eV/Å)  pressure/GPa  cycles
   1  -465.35585    587.515        0.0409         0.842      25
   2  -465.39817    599.343        0.0543         0.559      17
   3  -465.42422    615.606        0.0145         0.017      16
   4  -465.42491    618.269        0.0042        -0.011      15

VASP's OSZICAR for Bi2WI12, on the final 4×4×2 k-mesh:
       N       E                     dE             d eps       ncg     rms          rms(c)
DAV:   1    -0.466543576599E+03   -0.46654E+03   -0.37392E+00  1544   0.110E+01    0.401E+01
DAV:   2    -0.466659031286E+03   -0.11545E+00   -0.94424E+00  1736   0.725E+00    0.189E+01
DAV:   3    -0.470555595921E+03   -0.38966E+01   -0.12393E+01  1664   0.129E+01    0.245E+01
DAV:   4    -0.466161039980E+03    0.43946E+01   -0.48034E+00  1672   0.628E+00    0.635E+00
DAV:   5    -0.465578501396E+03    0.58254E+00   -0.94347E-01  1672   0.285E+00    0.364E+00
DAV:   6    -0.465508031254E+03    0.70470E-01   -0.33318E-01  1928   0.145E+00    0.229E+00
DAV:   7    -0.465479049568E+03    0.28982E-01   -0.43216E-02  2232   0.639E-01    0.290E+00
DAV:   8    -0.465482249370E+03   -0.31998E-02   -0.65625E-03  1928   0.239E-01    0.155E+00
DAV:   9    -0.465443285406E+03    0.38964E-01   -0.15577E-02  1664   0.463E-01    0.132E+00
DAV:  10    -0.465438688066E+03    0.45973E-02   -0.26503E-02  1872   0.396E-01    0.793E-01
DAV:  11    -0.465440090680E+03   -0.14026E-02   -0.13481E-03  1976   0.118E-01    0.720E-01
DAV:  12    -0.465437943425E+03    0.21473E-02   -0.19626E-03  1672   0.141E-01    0.736E-01
DAV:  13    -0.465438238484E+03   -0.29506E-03   -0.12586E-03  1928   0.103E-01    0.106E-01
DAV:  14    -0.465438203233E+03    0.35251E-04   -0.41751E-04  1824   0.749E-02    0.614E-02
DAV:  15    -0.465438188082E+03    0.15152E-04   -0.12529E-04  1664   0.322E-02    0.759E-02
DAV:  16    -0.465438195072E+03   -0.69907E-05   -0.10120E-05  1448   0.149E-02    0.488E-02
DAV:  17    -0.465438181823E+03    0.13249E-04   -0.27928E-05  1488   0.187E-02    0.205E-02
DAV:  18    -0.465438182485E+03   -0.66226E-06   -0.88930E-06  1392   0.112E-02
   1 F= -.46543818E+03 E0= -.46543818E+03  d E =-.788240E-12

The lowest states of the two searches for BiSbW2I18, in the potential:
group  atoms  Å³/atom  meV/atom
Pm        22    37.99       0.0
Pm        22    37.97       0.0
P1        44    37.99       0.2
Pm        44    37.92       0.3
Pm        22    37.97       0.3
Pm        22    37.96       0.3
Pm        44    37.98       0.9
Pm        44    37.97       0.9
Cm        44    37.97       2.2
Pm        22    38.06       5.1
Pm        44    38.07       5.2
Pm        22    38.06       5.4

The lowest of them:
Pm; a 6.993, b 12.032, c 10.184, α 90.0, β 102.7, γ 90.0
Bi 1b 0.377 0.500 0.892
Sb 1a 0.625 0.000 0.108
W 1b 0.226 0.500 0.468
W 1a 0.766 0.000 0.528
I 2c 0.555 0.843 0.352
I 2c 0.444 0.342 0.645
I 1a 0.234 0.000 0.980
I 1b 0.784 0.500 0.018
I 1a 0.489 0.000 0.662
I 1b 0.499 0.500 0.332
I 1a 0.023 0.000 0.353
I 1b 0.972 0.500 0.646
I 2c 0.747 0.173 0.964
I 2c 0.262 0.680 0.048
I 2c 0.967 0.162 0.665
I 2c 0.028 0.661 0.334
Bi has 6 I at 2.86–3.34 Å; Sb has 6 I at 2.76–3.30 Å; W has 6 I at 2.59–2.82 Å.

The lowest states of the two searches for BiSbWI12, in the potential:
group  atoms  Å³/atom  meV/atom
P2/c      30    38.46       0.0
C2/c      30    38.46       0.0
C2/m      30    38.47       0.2
P2/m      30    38.48       0.2
P2/m      30    38.48       0.2
P312      15    38.45       0.2
P312      15    38.45       0.2
C2        15    38.74       5.6
C2        15    38.74       5.6
P1        30    38.52       5.6
P1        30    38.53       6.1
Pc        30    38.80       6.3

The lowest of them:
P-1; a 7.157, b 12.408, c 12.993, α 90.0, β 90.0, γ 90.0
Bi 2i 0.250 0.915 0.500
Sb 2i 0.750 0.418 0.500
W 2i 0.249 0.252 0.000
I 2i 0.578 0.255 0.358
I 2i 0.083 0.415 0.361
I 2i 0.088 0.087 0.356
I 2i 0.097 0.407 0.882
I 2i 0.092 0.097 0.883
I 2i 0.559 0.253 0.882
I 2i 0.402 0.407 0.118
I 2i 0.939 0.252 0.118
I 2i 0.407 0.097 0.117
I 2i 0.922 0.255 0.642
I 2i 0.412 0.087 0.644
I 2i 0.416 0.415 0.639
Bi has 6 I at 3.06 Å; Sb has 6 I at 2.99–3.00 Å; W has 6 I at 2.69–2.70 Å.

The lowest of them:
P1; a 7.071, b 9.608, c 16.522, α 74.8, β 78.3, γ 74.6
Bi 0.761 0.565 0.370
Bi 0.717 0.607 0.093
Sb 0.495 0.017 0.228
W 0.442 0.047 0.944
W 0.776 0.602 0.633
I 0.973 0.538 0.945
I 0.506 0.695 0.750
I 0.194 0.101 0.090
I 0.733 0.324 0.684
I 0.135 0.006 0.612
I 0.056 0.493 0.493
I 0.486 0.661 0.526
I 0.044 0.510 0.206
I 0.843 0.914 0.305
I 0.358 0.760 0.995
I 0.241 0.098 0.365
I 0.138 0.133 0.861
I 0.523 0.310 0.907
I 0.401 0.718 0.267
I 0.385 0.157 0.642
I 0.085 0.545 0.711
I 0.654 0.290 0.407
I 0.601 0.314 0.140
I 0.709 0.952 0.823
I 0.757 0.939 0.045
I 0.838 0.871 0.550
Bi has 5 I at 2.83–3.16 Å; Sb has 5 I at 2.73–3.24 Å; W has 6 I at 2.60–2.94 Å; I–I contacts of 2.75–3.19 Å.

The lowest states of the two searches for Bi3SbW2I24, in the potential:
group  atoms  Å³/atom  meV/atom
P1        30    38.65       0.0
P1        60    38.65       0.5
P1        30    38.65       0.8
P1        30    38.65       0.8
P1        60    39.50       6.8
P1        30    38.74       7.0
P1        30    38.73       7.0
P1        60    39.41       8.0
P1        60    39.36       8.1
P1        60    38.73       8.4
P1        30    38.74      10.0
P1        30    38.69      10.2

The lowest of them:
P1; a 10.550, b 10.642, c 12.406, α 66.0, β 66.2, γ 85.0
Bi 0.774 0.607 0.534
Bi 0.520 0.856 0.347
Bi 0.029 0.356 0.344
Sb 0.274 0.106 0.536
W 0.027 0.349 0.987
W 0.529 0.852 0.986
I 0.346 0.325 0.239
I 0.989 0.155 0.928
I 0.717 0.387 0.789
I 0.985 0.151 0.238
I 0.066 0.554 0.768
I 0.458 0.631 0.617
I 0.762 0.389 0.090
I 0.218 0.889 0.433
I 0.295 0.320 0.931
I 0.578 0.068 0.431
I 0.820 0.822 0.604
I 0.571 0.059 0.071
I 0.842 0.826 0.240
I 0.493 0.658 0.925
I 0.220 0.893 0.781
I 0.486 0.651 0.237
I 0.573 0.057 0.766
I 0.965 0.136 0.617
I 0.263 0.891 0.087
I 0.723 0.389 0.430
I 0.797 0.823 0.931
I 0.086 0.569 0.425
I 0.322 0.313 0.603
I 0.074 0.558 0.069
Bi has 6 I at 2.90–3.25 Å; Sb has 6 I at 2.79–3.26 Å; W has 6 I at 2.57–2.94 Å.

The lowest states of the two searches for BiWI9, in the potential:
group  atoms  Å³/atom  meV/atom
P-1       22    39.00       0.0
P-1       22    37.84       2.7
P1        22    40.71       7.4
P1        22    40.83       8.2
P-1       22    38.46       8.5
R3m       22    38.44      12.4
P21/m     22    38.31      12.6
P21/m     22    38.31      12.6
Pm        22    38.31      15.8
P1        22    39.11      18.7
P-1       22    39.77      18.9
P1        22    38.69      19.1

The lowest of them:
P-1; a 7.947, b 9.937, c 12.553, α 108.7, β 98.1, γ 108.4
Bi 2i 0.536 0.859 0.587
W 2i 0.969 0.090 0.934
I 2i 0.206 0.928 0.503
I 2i 0.060 0.359 0.103
I 1e 0.500 0.500 0.000
I 2i 0.292 0.690 0.717
I 2i 0.172 0.267 0.816
I 2i 0.892 0.854 0.723
I 2i 0.683 0.160 0.831
I 2i 0.702 0.926 0.001
I 2i 0.523 0.397 0.621
I 1g 0.000 0.500 0.500
Bi has 6 I at 2.86–3.25 Å; W has 6 I at 2.62–2.91 Å; I–I contacts of 2.92–2.93 Å; W–W contacts of 2.90 Å.

The lowest states of the two searches for SbWI9, in the potential:
group  atoms  Å³/atom  meV/atom
P21/m     22    37.67       0.0
P21/m     22    37.67       0.0
P1        22    37.71       0.6
Pm        22    37.72       2.6
Pm        22    37.72       2.6
P1        11    37.45       3.6
P1        11    37.45       3.6
P1        22    37.74       3.9
P1        22    37.75       3.9
P1        22    37.96       4.5
Pm        22    37.70       5.4
Pm        22    37.80       6.4

The lowest of them:
P21/m; a 6.968, b 11.979, c 10.174, α 90.0, β 102.6, γ 90.0
Sb 2e 0.624 0.250 0.110
W 2e 0.765 0.250 0.529
I 4f 0.448 0.592 0.647
I 2e 0.769 0.750 0.017
I 2e 0.513 0.750 0.337
I 2e 0.977 0.750 0.647
I 4f 0.255 0.923 0.035
I 4f 0.033 0.912 0.335
Sb has 6 I at 2.76–3.29 Å; W has 6 I at 2.60–2.80 Å.

The lowest states of the two searches for Bi2WI12, in the potential:
group  atoms  Å³/atom  meV/atom
P-31m     15    39.17       0.0
R3        15    39.23       2.9
Cm        15    39.40       4.1
P1        15    38.94       4.3
P1        15    38.94       4.3
C2/m      15    39.40       5.2
Cm        15    39.49       5.9
P1        15    38.78      11.7
P-1       15    38.85      12.1
P-1       30    39.69      13.0
P1        15    39.78      13.2
P-1       15    38.89      13.3

The lowest of them:
P-31m; a 7.211, b 7.211, c 13.045, α 90.0, β 90.0, γ 120.0
Bi 2c 0.333 0.667 0.000
W 1b 0.000 0.000 0.500
I 6k 0.673 0.673 0.143
I 6k 0.000 0.308 0.617
Bi has 6 I at 3.06 Å; W has 6 I at 2.69 Å.

The lowest states of the two searches for BiWI8, in the potential:
group  atoms  Å³/atom  meV/atom
P-1       20    38.49       0.0
P-1       20    38.50       0.4
P-1       20    38.67       2.9
P-1       20    37.44       3.5
P-1       20    38.97       4.7
P21       20    38.56       9.9
P2        20    38.40      10.5
C2        20    38.80      12.4
Pc        20    38.57      12.5
P-1       20    38.68      14.3
P1        20    38.72      14.9
P1        10    38.74      15.7

The lowest of them:
P-1; a 7.080, b 9.676, c 12.701, α 94.5, β 105.7, γ 110.6
Bi 2i 0.249 0.068 0.429
W 2i 0.752 0.673 0.834
I 2i 0.039 0.954 0.804
I 2i 0.561 0.836 0.904
I 2i 0.479 0.418 0.855
I 2i 0.542 0.113 0.670
I 2i 0.537 0.359 0.383
I 2i 0.057 0.452 0.274
I 2i 0.962 0.762 0.459
I 2i 0.030 0.711 0.030
Bi has 6 I at 3.04–3.10 Å; W has 6 I at 2.62–2.89 Å.
